# More states and competing phases in DFT: TbPrHf2F14

DFT here is VASP in r²SCAN+rVV10.

S200, as DFT relaxed it:
Pc; a 4.798, b 9.789, c 8.911, α 90.0, β 91.9, γ 90.0
Tb 2a 0.516 0.543 0.262
Pr 2a 0.463 0.043 0.736
Hf 2a 0.953 0.281 0.042
Hf 2a 0.042 0.769 0.957
F 2a 0.306 0.727 0.151
F 2a 0.324 0.372 0.400
F 2a 0.684 0.243 0.846
F 2a 0.674 0.864 0.594
F 2a 0.832 0.929 0.867
F 2a 0.945 0.097 0.637
F 2a 0.171 0.441 0.133
F 2a 0.083 0.600 0.365
F 2a 0.796 0.346 0.579
F 2a 0.802 0.663 0.784
F 2a 0.185 0.850 0.430
F 2a 0.188 0.181 0.216
F 2a 0.634 0.577 0.525
F 2a 0.366 0.090 0.468
Tb has 9 F at 2.22–2.50 Å; Pr has 10 F at 2.36–2.66 Å; Hf has 8 F at 1.98–2.36 Å.

The relaxation of S200 on the coarser k-mesh, printed by the script:
step   energy/eV  volume/Å³  force/(eV/Å)  pressure/GPa  cycles
   1  -543.23145    420.114        0.1979        -0.149       8
   2  -543.26428    418.266        0.0192        -0.003      13

VASP's OSZICAR for S200, on the final 5×3×3 k-mesh:
       N       E                     dE             d eps       ncg     rms          rms(c)
DAV:   1    -0.543621671568E+03   -0.54362E+03   -0.10626E+01  7528   0.142E+01    0.781E+01
DAV:   2    -0.543284387754E+03    0.33728E+00   -0.12544E+00  8848   0.683E+00    0.524E+01
DAV:   3    -0.543293897774E+03   -0.95100E-02   -0.42009E-01  8832   0.277E+00    0.731E+00
DAV:   4    -0.543264832247E+03    0.29066E-01   -0.13785E-01  9048   0.226E+00    0.516E-01
DAV:   5    -0.543264792896E+03    0.39351E-04   -0.10100E-02  8984   0.519E-01    0.865E-01
DAV:   6    -0.543264737990E+03    0.54906E-04   -0.68836E-04  9816   0.187E-01    0.264E-01
DAV:   7    -0.543264722883E+03    0.15107E-04   -0.75066E-05  7872   0.531E-02    0.116E-01
DAV:   8    -0.543264724889E+03   -0.20062E-05   -0.19269E-05  5168   0.519E-02
   1 F= -.54326472E+03 E0= -.54326472E+03  d E =-.171858E-53

PrHfF7, as DFT relaxed it:
P21/m; a 4.768, b 7.156, c 6.600, α 90.0, β 93.8, γ 90.0
Pr 2e 0.959 0.250 0.181
Hf 2e 0.473 0.750 0.290
F 4f 0.183 0.572 0.130
F 4f 0.696 0.985 0.289
F 2e 0.595 0.750 0.991
F 2e 0.143 0.750 0.462
F 2e 0.349 0.250 0.418
Pr has 10 F at 2.35–2.81 Å; Hf has 7 F at 1.99–2.11 Å.

The relaxation of PrHfF7 on the coarser k-mesh, printed by the script:
step   energy/eV  volume/Å³  force/(eV/Å)  pressure/GPa  cycles
   1   -269.7348    224.544        0.1795         0.891       9
   2  -269.75453    224.728        0.0142         0.039      10

VASP's OSZICAR for PrHfF7, on the final 5×4×3 k-mesh:
       N       E                     dE             d eps       ncg     rms          rms(c)
DAV:   1    -0.269901515514E+03   -0.26990E+03   -0.47871E+00  5352   0.134E+01    0.561E+01
DAV:   2    -0.269766460419E+03    0.13506E+00   -0.51759E-01  6520   0.578E+00    0.369E+01
DAV:   3    -0.269761675779E+03    0.47846E-02   -0.13228E-01  6264   0.192E+00    0.323E+00
DAV:   4    -0.269754464278E+03    0.72115E-02   -0.33219E-02  6344   0.150E+00    0.441E-01
DAV:   5    -0.269754377688E+03    0.86590E-04   -0.22760E-03  6376   0.362E-01    0.717E-01
DAV:   6    -0.269754360012E+03    0.17676E-04   -0.11115E-04  7200   0.847E-02    0.267E-01
DAV:   7    -0.269754347394E+03    0.12618E-04   -0.80449E-06  3728   0.290E-02    0.201E-01
DAV:   8    -0.269754352315E+03   -0.49205E-05   -0.37102E-06  3008   0.222E-02
   1 F= -.26975435E+03 E0= -.26975435E+03  d E =-.361828E-13

TbPrHf4F22, as DFT relaxed it:
P-1; a 7.700, b 8.261, c 14.634, α 94.0, β 90.0, γ 117.8
Tb 2i 0.123 0.248 0.376
Pr 2i 0.373 0.747 0.125
Hf 2i 0.525 0.316 0.165
Hf 2i 0.975 0.679 0.344
Hf 2i 0.545 0.817 0.412
Hf 2i 0.044 0.824 0.907
F 2i 0.372 0.295 0.280
F 2i 0.108 0.702 0.223
F 2i 0.996 0.445 0.356
F 2i 0.800 0.053 0.400
F 2i 0.517 0.554 0.151
F 2i 0.334 0.208 0.470
F 2i 0.745 0.486 0.258
F 1f 0.500 0.000 0.500
F 2i 0.739 0.219 0.608
F 2i 0.728 0.715 0.361
F 2i 0.769 0.276 0.143
F 2i 0.418 0.045 0.170
F 2i 0.078 0.954 0.342
F 2i 0.940 0.676 0.480
F 2i 0.517 0.826 0.276
F 2i 0.988 0.179 0.231
F 2i 0.627 0.457 0.587
F 2i 0.288 0.062 0.893
F 2i 0.829 0.194 0.976
F 1a 0.000 0.000 0.000
F 2i 0.239 0.216 0.112
F 2i 0.444 0.679 0.972
F 2i 0.120 0.448 0.085
Tb has 8 F at 2.27–2.32 Å; Pr has 8 F at 2.36–2.39 Å; Hf has 7 F at 2.00–2.08 Å.

The relaxation of TbPrHf4F22 on the coarser k-mesh, printed by the script:
step   energy/eV  volume/Å³  force/(eV/Å)  pressure/GPa  cycles
   1  -860.23942    822.892        0.1521        -0.013       9
   2  -860.26855    821.125        0.0137        -0.007      14

VASP's OSZICAR for TbPrHf4F22, on the final 4×3×2 k-mesh:
       N       E                     dE             d eps       ncg     rms          rms(c)
DAV:   1    -0.860881148338E+03   -0.86088E+03   -0.18827E+01 10240   0.142E+01    0.109E+02
DAV:   2    -0.860300534963E+03    0.58061E+00   -0.21282E+00 11800   0.706E+00    0.702E+01
DAV:   3    -0.860305380558E+03   -0.48456E-02   -0.63072E-01 11620   0.243E+00    0.369E+00
DAV:   4    -0.860272815298E+03    0.32565E-01   -0.17727E-01 12110   0.202E+00    0.138E+00
DAV:   5    -0.860271919128E+03    0.89617E-03   -0.14275E-02 11950   0.499E-01    0.158E+00
DAV:   6    -0.860271855234E+03    0.63894E-04   -0.94998E-04 13420   0.149E-01    0.265E-01
DAV:   7    -0.860271782058E+03    0.73176E-04   -0.37968E-05  7440   0.380E-02    0.185E-01
DAV:   8    -0.860271771975E+03    0.10083E-04   -0.18187E-05  6070   0.273E-02
   1 F= -.86027177E+03 E0= -.86027177E+03  d E =-.156528E-37

Tb2PrHf3F21, as DFT relaxed it:
P1; a 8.302, b 9.992, c 10.769, α 103.6, β 93.5, γ 105.1
Tb 0.357 0.667 0.986
Tb 0.273 0.700 0.381
Tb 0.606 0.359 0.047
Tb 0.023 0.010 0.320
Pr 0.688 0.338 0.651
Pr 0.951 0.028 0.716
Hf 0.105 0.314 0.091
Hf 0.529 0.046 0.269
Hf 0.443 0.971 0.755
Hf 0.871 0.716 0.949
Hf 0.768 0.644 0.410
Hf 0.204 0.389 0.606
F 0.485 0.536 0.069
F 0.272 0.707 0.180
F 0.117 0.729 0.962
F 0.667 0.480 0.256
F 0.255 0.537 0.777
F 0.535 0.665 0.421
F 0.626 0.701 0.924
F 0.212 0.467 0.252
F 0.396 0.827 0.856
F 0.232 0.538 0.509
F 0.151 0.457 0.987
F 0.484 0.904 0.376
F 0.509 0.890 0.108
F 0.325 0.271 0.057
F 0.822 0.210 0.749
F 0.586 0.376 0.850
F 0.451 0.418 0.619
F 0.009 0.149 0.937
F 0.581 0.202 0.433
F 0.869 0.331 0.093
F 0.958 0.364 0.578
F 0.553 0.127 0.913
F 0.734 0.506 0.519
F 0.572 0.194 0.170
F 0.480 0.116 0.650
F 0.819 0.567 0.048
F 0.854 0.562 0.786
F 0.656 0.925 0.712
F 0.150 0.876 0.399
F 0.930 0.048 0.508
F 0.775 0.059 0.285
F 0.331 0.821 0.592
F 0.933 0.874 0.112
F 0.216 0.000 0.777
F 0.284 0.034 0.245
F 0.882 0.792 0.572
F 0.058 0.177 0.201
F 0.906 0.858 0.845
F 0.815 0.796 0.314
F 0.168 0.242 0.708
F 0.188 0.229 0.448
F 0.988 0.605 0.371
Tb has 8 F at 2.17–2.36 Å; Pr has 8 F at 2.29–2.44 Å; Hf has 6 F at 1.98–2.02 Å.

The relaxation of Tb2PrHf3F21 on the coarser k-mesh, printed by the script:
step   energy/eV  volume/Å³  force/(eV/Å)  pressure/GPa  cycles
   1  -815.60352    849.877         0.427        -0.212       9
   2  -815.61522    832.974        0.3957         0.771      14
   3  -815.66878    837.344        0.0702         0.067      12
   4  -815.66549    841.947        0.0756        -0.144      21
   5  -815.67423    838.739        0.0144        -0.092      11
   6  -815.67745     832.53        0.0868        -0.067      10
   7  -815.67814    829.637        0.0817        -0.121      12
   8  -815.68023    831.091         0.037         0.116      14
   9  -815.68136    830.952         0.021        -0.019      11

VASP's OSZICAR for Tb2PrHf3F21, on the final 3×3×3 k-mesh:
       N       E                     dE             d eps       ncg     rms          rms(c)
DAV:   1    -0.816254221599E+03   -0.81625E+03   -0.16673E+01 10055   0.139E+01    0.104E+02
DAV:   2    -0.815699765834E+03    0.55446E+00   -0.22220E+00 11490   0.693E+00    0.648E+01
DAV:   3    -0.815706227595E+03   -0.64618E-02   -0.55206E-01 11790   0.238E+00    0.271E+00
DAV:   4    -0.815682725236E+03    0.23502E-01   -0.14513E-01 11600   0.178E+00    0.270E+00
DAV:   5    -0.815681620251E+03    0.11050E-02   -0.14108E-02 11670   0.553E-01    0.233E+00
DAV:   6    -0.815681543345E+03    0.76906E-04   -0.10529E-03 12180   0.160E-01    0.341E-01
DAV:   7    -0.815681479646E+03    0.63699E-04   -0.99419E-05  9620   0.595E-02    0.151E-01
DAV:   8    -0.815681472306E+03    0.73399E-05   -0.21385E-05  5740   0.241E-02
   1 F= -.81568147E+03 E0= -.81568147E+03  d E =-.317023E-37

TbPr2Hf3F21, as DFT relaxed it:
P1; a 8.409, b 10.074, c 10.876, α 103.6, β 93.1, γ 104.8
Tb 0.643 0.828 0.013
Tb 0.397 0.137 0.954
Pr 0.052 0.475 0.285
Pr 0.981 0.490 0.681
Pr 0.721 0.800 0.617
Pr 0.309 0.168 0.349
Hf 0.134 0.788 0.058
Hf 0.556 0.526 0.239
Hf 0.469 0.448 0.734
Hf 0.899 0.186 0.917
Hf 0.790 0.111 0.386
Hf 0.230 0.862 0.588
F 0.411 0.127 0.152
F 0.175 0.291 0.247
F 0.981 0.352 0.068
F 0.549 0.096 0.382
F 0.786 0.504 0.235
F 0.727 0.963 0.219
F 0.127 0.711 0.428
F 0.373 0.791 0.074
F 0.086 0.643 0.157
F 0.613 0.669 0.138
F 0.186 0.936 0.960
F 0.511 0.387 0.346
F 0.339 0.567 0.265
F 0.164 0.938 0.222
F 0.735 0.788 0.826
F 0.515 0.959 0.934
F 0.329 0.014 0.748
F 0.894 0.787 0.049
F 0.133 0.172 0.918
F 0.071 0.633 0.895
F 0.461 0.369 0.081
F 0.712 0.465 0.754
F 0.431 0.297 0.827
F 0.941 0.321 0.807
F 0.507 0.593 0.632
F 0.846 0.040 0.016
F 0.675 0.221 0.945
F 0.496 0.605 0.893
F 0.090 0.447 0.488
F 0.846 0.617 0.581
F 0.646 0.680 0.398
F 0.229 0.435 0.727
F 0.458 0.840 0.572
F 0.416 0.301 0.566
F 0.796 0.038 0.756
F 0.032 0.125 0.405
F 0.764 0.966 0.485
F 0.266 0.005 0.486
F 0.835 0.263 0.292
F 0.185 0.712 0.684
F 0.013 0.899 0.625
F 0.817 0.266 0.547
Tb has 8 F at 2.17–2.36 Å; Pr has 8 F at 2.29–2.45 Å; Hf has 6 F at 1.98–2.02 Å.

The relaxation of TbPr2Hf3F21 on the coarser k-mesh, printed by the script:
step   energy/eV  volume/Å³  force/(eV/Å)  pressure/GPa  cycles
   1  -811.21586    867.791        0.4285         0.355       8
   2  -811.20665    850.529        0.4025         1.253      12
   3    -811.282    861.535         0.119         0.062      14
   4  -811.28967    859.097        0.0326        -0.027      11

VASP's OSZICAR for TbPr2Hf3F21, on the final 3×3×2 k-mesh:
       N       E                     dE             d eps       ncg     rms          rms(c)
DAV:   1    -0.811711782668E+03   -0.81171E+03   -0.14723E+01  7395   0.139E+01    0.962E+01
DAV:   2    -0.811316602438E+03    0.39518E+00   -0.16472E+00  8700   0.589E+00    0.616E+01
DAV:   3    -0.811314531469E+03    0.20710E-02   -0.41669E-01  8805   0.208E+00    0.197E+00
DAV:   4    -0.811295495724E+03    0.19036E-01   -0.10354E-01  8760   0.152E+00    0.163E+00
DAV:   5    -0.811294597905E+03    0.89782E-03   -0.88080E-03  8805   0.412E-01    0.169E+00
DAV:   6    -0.811294545485E+03    0.52420E-04   -0.62772E-04  9270   0.125E-01    0.164E-01
DAV:   7    -0.811294491373E+03    0.54112E-04   -0.33504E-05  5460   0.349E-02    0.114E-01
DAV:   8    -0.811294489069E+03    0.23040E-05   -0.16159E-05  4260   0.268E-02
   1 F= -.81129449E+03 E0= -.81129449E+03  d E =-.225452E-24

HfF4, as DFT relaxed it:
P21/c; a 5.517, b 5.539, c 7.885, α 90.0, β 106.6, γ 90.0
Hf 4e 0.788 0.330 0.329
F 4e 0.142 0.341 0.524
F 4e 0.001 0.537 0.206
F 4e 0.476 0.536 0.231
F 4e 0.681 0.247 0.548
Hf has 8 F at 2.02–2.17 Å.

The relaxation of HfF4 on the coarser k-mesh, printed by the script:
step   energy/eV  volume/Å³  force/(eV/Å)  pressure/GPa  cycles
   1  -317.74361      236.2        0.0603        -2.578      10
   2  -317.78347    231.142        0.0231         0.034      10
   3  -317.78389     230.84        0.0048        -0.025      11

VASP's OSZICAR for HfF4, on the final 5×4×3 k-mesh:
       N       E                     dE             d eps       ncg     rms          rms(c)
DAV:   1    -0.317996164697E+03   -0.31800E+03   -0.67435E+00  6606   0.145E+01    0.751E+01
DAV:   2    -0.317800518839E+03    0.19565E+00   -0.50854E-01  7560   0.598E+00    0.497E+01
DAV:   3    -0.317795173390E+03    0.53454E-02   -0.18081E-01  7320   0.185E+00    0.603E+00
DAV:   4    -0.317784487412E+03    0.10686E-01   -0.35817E-02  7424   0.144E+00    0.435E-01
DAV:   5    -0.317784286945E+03    0.20047E-03   -0.33362E-03  7584   0.383E-01    0.748E-01
DAV:   6    -0.317784247588E+03    0.39358E-04   -0.15994E-04  7728   0.102E-01    0.256E-01
DAV:   7    -0.317784224195E+03    0.23393E-04   -0.40169E-06  4080   0.203E-02    0.194E-01
DAV:   8    -0.317784230242E+03   -0.60471E-05   -0.17881E-06  3256   0.141E-02    0.997E-02
DAV:   9    -0.317784226335E+03    0.39069E-05   -0.57309E-07  3208   0.756E-03
   1 F= -.31778423E+03 E0= -.31778423E+03  d E =-.902128E-38
